# HSE06 under pressure for F1-1: Na15TaVSbO15

Its self-consistent runs, the preliminary ones and those for corrections included. Energies and band edges depend on the cutoff and k-points, and different programs and functionals share no zero. A gap that is reported also takes in k-points off these meshes
| Program | Functional | Cutoff (eV) | Cell | Å³/atom | k-points | Energy (eV) | Band edges on its mesh (eV) | Pressure (GPa) | Largest force (eV/Å) |
| --- | --- | --- | --- | --- | --- | --- | --- | --- | --- |
| Our DFT code | r2scan+rvv10 | 500 | Na15Ta1V1Sb1O15 | 13.297 | 32 | −50229.11479 | 4.9133 7.3929 | 0.298 | 0.0013 |
| Our DFT code | r2scan+rvv10 | 500 | Na15Ta1V1Sb1O15 | 13.430 | 32 | −50229.10777 | 4.8239 7.2803 | −0.296 | 0.0016 |
| Our DFT code | r2scan+rvv10 | 500 | Na15Ta1V1Sb1O15 | 13.430 | 32 | −50229.10818 | 4.8195 7.2841 | −0.282 | 0.0004 |
| Our DFT code | r2scan+rvv10 | 500 | Na15Ta1V1Sb1O15 | 13.430 | 32 | −50229.10723 | 4.8126 7.2820 | −0.282 | 0.0011 |
| Our DFT code | r2scan+rvv10 | 500 | Na15Ta1V1Sb1O15 | 13.297 | 32 | −50229.10697 | 4.9067 7.3995 | 0.253 | 0.0012 |
| Our DFT code | r2scan+rvv10 | 500 | Na15Ta1V1Sb1O15 | 13.033 | 32 | −50229.06531 | 5.1053 7.6109 | 1.554 | 0.0009 |
| Our DFT code | r2scan+rvv10 | 500 | Na15Ta1V1Sb1O15 | 13.565 | 32 | −50229.09907 | 4.7256 7.1716 | −0.843 | 0.0022 |
| Our DFT code | hse06 | 500 | Na15Ta1V1Sb1O15 | 13.297 | 12 | −50161.71013 | 4.1742 7.7892 |  |  |
| Our DFT code | r2scan+rvv10 | 500 | Na15Ta1V1Sb1O15 | 13.033 | 10 | −50229.06531 | 5.1048 7.6149 |  |  |
| Our DFT code | r2scan+rvv10 | 500 | Na15Ta1V1Sb1O15 | 13.297 | 10 | −50229.11479 | 4.9127 7.3929 |  |  |
| Our DFT code | r2scan+rvv10 | 500 | Na15Ta1V1Sb1O15 | 13.565 | 10 | −50229.09904 | 4.7250 7.1716 |  |  |
| Our DFT code | hse06 | 500 | Na15Ta1V1Sb1O15 | 13.033 | 12 | −50161.58953 | 4.3673 8.0208 |  |  |
| Our DFT code | hse06 | 500 | Na15Ta1V1Sb1O15 | 13.297 | 12 | −50161.71779 | 4.1794 7.7912 |  |  |
| Our DFT code | hse06 | 500 | Na15Ta1V1Sb1O15 | 13.565 | 12 | −50161.78053 | 3.9959 7.5645 |  |  |
